# A shear to the peak of the stress for F1-1: Sc2SnI8

Its self-consistent runs, the preliminary ones and those for corrections included. Energies and band edges depend on the cutoff and k-points, and different programs and functionals share no zero. A gap that is reported also takes in k-points off these meshes
| Program | Functional | Cutoff (eV) | Cell | Å³/atom | k-points | Energy (eV) | Band edges on its mesh (eV) | Pressure (GPa) | Largest force (eV/Å) |
| --- | --- | --- | --- | --- | --- | --- | --- | --- | --- |
| Our DFT code | r2scan+rvv10 | 500 | Sc4Sn2I16 | 38.980 | 7 | −141073.82930 | 5.1714 7.1341 | −0.000 | 0.0018 |
| Our DFT code | r2scan+rvv10 | 500 | Sc4Sn2I16 | 38.980 | 31 | −141073.82875 | 5.2318 7.1225 | 0.000 | 0.0019 |
| Our DFT code | r2scan+rvv10 | 500 | Sc4Sn2I16 | 38.980 | 13 | −141073.82622 | 5.2086 7.1230 | 0.002 | 0.0013 |
| Our DFT code | r2scan+rvv10 | 500 | Sc4Sn2I16 | 39.370 | 13 | −141073.81701 | 5.0640 7.0148 | −0.161 | 0.0010 |
| Our DFT code | r2scan+rvv10 | 500 | Sc4Sn2I16 | 39.370 | 13 | −141073.81788 | 5.0673 7.0133 | −0.149 | 0.0004 |
| Our DFT code | r2scan+rvv10 | 500 | Sc4Sn2I16 | 39.370 | 13 | −141073.82098 | 5.0880 7.0063 | −0.100 | 0.0020 |
| Our DFT code | r2scan+rvv10 | 500 | Sc4Sn2I16 | 38.980 | 13 | −141073.82227 | 5.2101 7.1219 | 0.006 | 0.0009 |
| Our DFT code | r2scan+rvv10 | 500 | Sc4Sn2I16 | 38.980 | 13 | −141073.82464 | 5.2089 7.1219 | 0.004 | 0.0019 |
| Our DFT code | r2scan+rvv10 | 500 | Sc4Sn2I16 | 38.985 | 13 | −141073.82640 | 5.2069 7.1216 | −0.000 | 0.0016 |
| Our DFT code | r2scan+rvv10 | 500 | Sc4Sn2I16 | 38.998 | 13 | −141073.79125 | 5.1863 7.1209 | 0.035 | 0.0003 |
| Our DFT code | r2scan+rvv10 | 500 | Sc4Sn2I16 | 39.140 | 13 | −141073.79275 | 5.1430 7.0771 | −0.003 | 0.0021 |
| Our DFT code | r2scan+rvv10 | 500 | Sc4Sn2I16 | 39.130 | 13 | −141073.79278 | 5.1461 7.0802 | −0.001 | 0.0004 |
| Our DFT code | r2scan+rvv10 | 500 | Sc4Sn2I16 | 39.321 | 13 | −141073.71347 | 5.0864 7.0208 | 0.041 | 0.0016 |
| Our DFT code | r2scan+rvv10 | 500 | Sc4Sn2I16 | 39.501 | 13 | −141073.71842 | 5.0372 6.9662 | −0.001 | 0.0008 |
| Our DFT code | r2scan+rvv10 | 500 | Sc4Sn2I16 | 39.491 | 13 | −141073.71899 | 5.0411 6.9695 | 0.001 | 0.0016 |
| Our DFT code | r2scan+rvv10 | 500 | Sc4Sn2I16 | 39.851 | 13 | −141073.66676 | 4.9628 6.8616 | −0.017 | 0.0018 |
| Our DFT code | r2scan+rvv10 | 500 | Sc4Sn2I16 | 39.781 | 13 | −141073.67151 | 4.9889 6.8824 | −0.000 | 0.0006 |
| Our DFT code | r2scan+rvv10 | 500 | Sc4Sn2I16 | 39.778 | 13 | −141073.67165 | 4.9902 6.8837 | −0.000 | 0.0010 |
| Our DFT code | r2scan+rvv10 | 500 | Sc4Sn2I16 | 39.310 | 13 | −141073.75633 | 5.0837 7.0247 | −0.001 | 0.0011 |
| Our DFT code | r2scan+rvv10 | 500 | Sc4Sn2I16 | 39.305 | 13 | −141073.75643 | 5.0849 7.0266 | −0.002 | 0.0006 |
| Our DFT code | r2scan+rvv10 | 500 | Sc4Sn2I16 | 39.671 | 13 | −141073.68793 | 5.0015 6.9154 | −0.001 | 0.0011 |
| Our DFT code | r2scan+rvv10 | 500 | Sc4Sn2I16 | 39.662 | 13 | −141073.68891 | 5.0055 6.9182 | −0.000 | 0.0020 |
| Our DFT code | r2scan+rvv10 | 500 | Sc4Sn2I16 | 39.217 | 13 | −141073.77529 | 5.1136 7.0536 | −0.002 | 0.0016 |
| Our DFT code | r2scan+rvv10 | 500 | Sc4Sn2I16 | 39.209 | 13 | −141073.77530 | 5.1164 7.0560 | −0.001 | 0.0007 |
| Our DFT code | r2scan+rvv10 | 500 | Sc4Sn2I16 | 39.398 | 13 | −141073.73729 | 5.0622 6.9981 | 0.001 | 0.0015 |
